# Phonons of ZrSeCl3 in DFT: Zr5Se4Xe12N24Cl12

Calculated with VASP (r²SCAN+rVV10) and phonopy.

## The displacements

| Run | Atom | Displacement (Å) | Energy above the undisplaced cell (meV) | Restoring force over displacement (eV/Å²) | Electronic steps |
| --- | --- | --- | --- | --- | --- |
| 1 | Cl 1 | 0.0000 −0.0200 0.0000 | 1.38 | 6.862 | 10 |
| 2 | Cl 1 | 0.0174 0.0099 −0.0000 | 0.24 | 1.513 | 10 |
| 3 | Cl 1 | −0.0046 −0.0097 0.0169 | 0.40 | 1.620 | 10 |
| 4 | Cl 9 | 0.0000 −0.0200 0.0000 | 1.38 | 8.024 | 10 |
| 5 | Cl 9 | 0.0174 0.0099 −0.0000 | 1.15 | 4.910 | 10 |
| 6 | Cl 9 | −0.0046 −0.0097 0.0169 | 0.95 | 5.384 | 10 |
| 7 | Cl 13 | 0.0000 −0.0200 0.0000 | 0.78 | 4.788 | 10 |
| 8 | Cl 13 | 0.0174 0.0099 −0.0000 | 0.81 | 3.604 | 10 |
| 9 | Cl 13 | −0.0046 −0.0097 0.0169 | 0.45 | 2.579 | 10 |
| 10 | Cl 17 | 0.0000 −0.0200 0.0000 | 0.64 | 3.428 | 10 |
| 11 | Cl 17 | 0.0174 0.0099 −0.0000 | 1.36 | 6.431 | 10 |
| 12 | Cl 17 | −0.0046 −0.0097 0.0169 | 0.55 | 2.887 | 10 |
| 13 | Cl 21 | 0.0000 −0.0200 0.0000 | 1.38 | 6.564 | 10 |
| 14 | Cl 21 | 0.0174 0.0099 −0.0000 | 0.45 | 1.551 | 10 |
| 15 | Cl 21 | −0.0046 −0.0097 0.0169 | 0.31 | 1.640 | 10 |
| 16 | Cl 25 | 0.0000 −0.0200 0.0000 | 0.80 | 4.751 | 10 |
| 17 | Cl 25 | 0.0174 0.0099 −0.0000 | 1.64 | 7.420 | 10 |
| 18 | Cl 25 | −0.0046 −0.0097 0.0169 | 1.41 | 7.311 | 10 |
| 19 | Se 49 | 0.0000 −0.0200 0.0000 | 0.97 | 5.747 | 10 |
| 20 | Se 49 | 0.0174 0.0099 −0.0000 | 2.67 | 11.708 | 10 |
| 21 | Se 49 | −0.0046 −0.0097 0.0169 | 0.94 | 6.563 | 10 |
| 22 | Se 53 | 0.0000 −0.0200 0.0000 | 0.97 | 5.735 | 10 |
| 23 | Se 53 | 0.0174 0.0099 −0.0000 | 1.66 | 8.520 | 10 |
| 24 | Se 53 | −0.0046 −0.0097 0.0169 | 1.84 | 8.181 | 10 |
| 25 | Zr 65 | 0.0000 −0.0200 0.0000 | 3.27 | 15.007 | 10 |
| 26 | Zr 65 | 0.0174 0.0099 −0.0000 | 2.94 | 16.050 | 10 |
| 27 | Zr 65 | −0.0046 −0.0097 0.0169 | 3.59 | 15.749 | 10 |
| 28 | Zr 73 | 0.0000 −0.0200 0.0000 | 3.19 | 15.103 | 10 |
| 29 | Zr 73 | 0.0174 0.0099 −0.0000 | 2.85 | 14.079 | 10 |
| 30 | Zr 73 | −0.0046 −0.0097 0.0169 | 2.91 | 14.386 | 10 |
| 31 | Cl 1 | 0.0000 0.0200 0.0000 | 1.38 | 6.634 | 10 |
| 32 | Cl 1 | −0.0174 −0.0099 0.0000 | 0.43 | 1.505 | 10 |
| 33 | Cl 1 | 0.0046 0.0097 −0.0169 | 0.32 | 1.624 | 10 |
| 34 | Cl 9 | 0.0000 0.0200 0.0000 | 1.83 | 7.689 | 10 |
| 35 | Cl 9 | −0.0174 −0.0099 0.0000 | 0.91 | 5.046 | 10 |
| 36 | Cl 9 | 0.0046 0.0097 −0.0169 | 1.20 | 5.069 | 10 |
| 37 | Cl 13 | 0.0000 0.0200 0.0000 | 1.21 | 4.874 | 10 |
| 38 | Cl 13 | −0.0174 −0.0099 0.0000 | 0.72 | 3.717 | 10 |
| 39 | Cl 13 | 0.0046 0.0097 −0.0169 | 0.63 | 2.518 | 10 |
| 40 | Cl 17 | 0.0000 0.0200 0.0000 | 0.78 | 3.402 | 10 |
| 41 | Cl 17 | −0.0174 −0.0099 0.0000 | 1.24 | 6.288 | 10 |
| 42 | Cl 17 | 0.0046 0.0097 −0.0169 | 0.66 | 2.842 | 10 |
| 43 | Cl 21 | 0.0000 0.0200 0.0000 | 1.35 | 6.786 | 10 |
| 44 | Cl 21 | −0.0174 −0.0099 0.0000 | 0.22 | 1.478 | 10 |
| 45 | Cl 21 | 0.0046 0.0097 −0.0169 | 0.41 | 1.665 | 10 |
| 46 | Cl 25 | 0.0000 0.0200 0.0000 | 1.20 | 4.918 | 10 |
| 47 | Cl 25 | −0.0174 −0.0099 0.0000 | 1.34 | 7.151 | 10 |
| 48 | Cl 25 | 0.0046 0.0097 −0.0169 | 1.62 | 7.561 | 10 |
| 49 | Se 49 | 0.0000 0.0200 0.0000 | 1.36 | 5.601 | 10 |
| 50 | Se 49 | −0.0174 −0.0099 0.0000 | 2.19 | 12.335 | 10 |
| 51 | Se 49 | 0.0046 0.0097 −0.0169 | 1.72 | 6.419 | 10 |
| 52 | Se 53 | 0.0000 0.0200 0.0000 | 1.36 | 5.595 | 10 |
| 53 | Se 53 | −0.0174 −0.0099 0.0000 | 1.77 | 8.327 | 10 |
| 54 | Se 53 | 0.0046 0.0097 −0.0169 | 1.42 | 7.832 | 10 |
| 55 | Zr 65 | 0.0000 0.0200 0.0000 | 2.85 | 15.262 | 10 |
| 56 | Zr 65 | −0.0174 −0.0099 0.0000 | 3.41 | 15.422 | 10 |
| 57 | Zr 65 | 0.0046 0.0097 −0.0169 | 2.93 | 16.537 | 10 |
| 58 | Zr 73 | 0.0000 0.0200 0.0000 | 2.94 | 15.227 | 10 |
| 59 | Zr 73 | −0.0174 −0.0099 0.0000 | 2.79 | 13.793 | 10 |
| 60 | Zr 73 | 0.0046 0.0097 −0.0169 | 3.01 | 14.905 | 10 |

## The run that the report quotes

```
DAV:   4    -0.104011855182E+04    0.11722E-03   -0.52674E-02  1032   0.598E-01    0.428E-01
DAV:   5    -0.104011857835E+04   -0.26531E-04   -0.13145E-02   896   0.263E-01    0.191E-01
DAV:   6    -0.104011787874E+04    0.69961E-03   -0.24860E-03   960   0.122E-01    0.769E-02
DAV:   7    -0.104011796810E+04   -0.89368E-04   -0.69612E-04  1048   0.453E-02    0.383E-02
DAV:   8    -0.104011794441E+04    0.23689E-04   -0.14258E-04  1128   0.251E-02    0.172E-02
DAV:   9    -0.104011794678E+04   -0.23611E-05   -0.28727E-05   864   0.108E-02    0.606E-03
DAV:  10    -0.104011794788E+04   -0.11035E-05   -0.14703E-06   600   0.356E-03
   1 F= -.10401179E+04 E0= -.10401179E+04  d E =-.582069E-14
```

```
  FREE ENERGIE OF THE ION-ELECTRON SYSTEM (eV)
  ---------------------------------------------------
  free  energy   TOTEN  =     -1040.11794788 eV

  energy  without entropy=    -1040.11794788  energy(sigma->0) =    -1040.11794788
 POSITION                                       TOTAL-FORCE (eV/Angst)
 -----------------------------------------------------------------------------------
      4.95552    -11.69183      5.43786         0.002838      0.003003      0.001147
     -1.36969     -4.49683      5.43962         0.004391      0.000283      0.000274
      4.95552     -4.49683      5.43786         0.005812     -0.000694     -0.000243
     -1.36969    -11.69183      5.43962         0.005404      0.002143     -0.001619
      3.25433     -9.89317     11.67035         0.007260      0.001303     -0.000903
     -3.07088    -17.08817     11.67211         0.004697     -0.001699      0.001527
      3.25433    -17.08817     11.67035         0.002868     -0.001971      0.001485
     -3.07088     -9.89317     11.67211         0.001911     -0.001574     -0.001330
      5.80225    -13.66734      9.19986        -0.001780     -0.012093      0.003056
     -0.52296     -6.47234      9.20162         0.000327     -0.010224     -0.001417
      5.80225     -6.47234      9.19986        -0.000177     -0.011822      0.001892
     -0.52296    -13.66734      9.20162        -0.000858     -0.013132      0.002962
      3.32772     -8.04944      0.12601         0.004157     -0.013302      0.000596
      9.65294     -8.04944      0.12425         0.002440     -0.010372      0.001284
      3.32772     -0.85444      0.12601        -0.026748      0.033112      0.012384
      9.65294     -0.85444      0.12425         0.003026     -0.009994      0.001680
      4.34195      0.22835      2.96035        -0.019623      0.020949     -0.004768
     10.66716      0.22835      2.95859        -0.002140     -0.003601      0.001356
      4.34195     -6.96664      2.96035        -0.001018     -0.004271      0.001981
     10.66716     -6.96664      2.95859        -0.001474     -0.000753      0.002261
      2.02123     -9.87727      6.70595        -0.004502     -0.000856     -0.000106
      8.34644     -9.87727      6.70419        -0.006039      0.000574      0.001929
      2.02123     -2.68227      6.70595        -0.008077      0.002240      0.003524
      8.34644     -2.68227      6.70419        -0.007130      0.000776      0.001815
      5.34476     -8.03189      5.80454        -0.002916     -0.009667     -0.000349
     -0.98045    -15.22689      5.80630        -0.003043     -0.006408      0.000886
      5.34476     -0.83689      5.80454        -0.002328     -0.009380      0.000189
     -0.98045     -8.03189      5.80630        -0.003144     -0.009507     -0.001309
      2.64075     -7.42335      9.19285         0.000043      0.003603      0.002249
      8.96597     -7.42335      9.19109        -0.000119      0.003184      0.002727
      2.64075    -14.61835      9.19285        -0.002364      0.003637      0.001281
      8.96597     -0.22835      9.19109        -0.004398      0.005011      0.000331
      3.64357    -13.55310     12.03704        -0.003122      0.009471     -0.000529
     -2.68165    -20.74810     12.03880        -0.004865      0.029552      0.012816
      3.64357     -6.35811     12.03704        -0.003064      0.010313      0.000107
     -2.68165    -13.55310     12.03880        -0.002653      0.008028     -0.001537
      1.17823     -7.91766      2.96912        -0.000499      0.009102      0.001882
      7.50344     -7.91766      2.96736        -0.000472      0.011629      0.002070
      1.17823     -0.72266      2.96912         0.009730      0.070271     -0.007559
      7.50344     -0.72266      2.96736        -0.000182      0.012749      0.001765
      3.72242    -11.70773      0.47346         0.075205      0.103022     -0.066263
     10.04763      2.68227      0.47170        -0.007193     -0.001318      0.002284
      3.72242     -4.51273      0.47346        -0.007796     -0.003716      0.003078
     10.04763     -4.51273      0.47170        -0.004672      0.000365      0.001769
      1.62653    -13.53556      6.35850         0.001910      0.013133      0.000387
      7.95174      0.85444      6.35674         0.003237      0.010467      0.001800
      1.62653     -6.34056      6.35850         0.003258      0.010820      0.000804
      7.95174     -6.34056      6.35674         0.003040      0.010337      0.001498
      2.06961    -11.64921      3.71046        -0.000728      0.033747      0.056463
      8.39483      2.74079      3.70870        -0.009965     -0.007641      0.015326
      2.06961     -4.45421      3.71046        -0.011662     -0.010565      0.014821
      8.39483     -4.45421      3.70870        -0.010629     -0.010041      0.015952
      6.61292      2.73877      2.20670         0.016028     -0.009856     -0.010953
      0.28771     -4.45623      2.20846         0.010777     -0.010059     -0.013521
      6.61292     -4.45623      2.20670         0.008917     -0.009631     -0.014648
      0.28771    -11.65123      2.20846        -0.039545      0.040655     -0.013121
      6.69363     -9.93579      9.94119        -0.010388      0.009788      0.015694
      0.36842    -17.13079      9.94295        -0.009454      0.010100      0.015053
      6.69363     -2.74079      9.94119        -0.009664      0.010154      0.017221
      0.36842     -9.93579      9.94295        -0.010007      0.011761      0.015428
      4.91173     -9.93377      8.43920         0.009420      0.009897     -0.014234
     -1.41348    -17.12877      8.44096         0.008047      0.009160     -0.014208
      4.91173     -2.73877      8.43920         0.008212      0.009979     -0.014009
     -1.41348     -9.93377      8.44096         0.009714      0.008957     -0.017234
      2.34473    -13.27300      1.54447        -0.015789     -0.294425      0.001703
      8.66995      1.09700      1.54270         0.009923      0.009845     -0.013275
      2.34473     -6.09800      1.54447         0.009033      0.019421     -0.011485
      8.66995     -6.09800      1.54270         0.007816      0.009872     -0.011500
      6.96875     -8.29200      7.77520         0.007854     -0.010677     -0.012987
      0.64354    -15.48700      7.77696         0.010965     -0.011298     -0.015709
      6.96875     -1.09700      7.77520         0.010842     -0.010678     -0.013191
      0.64354     -8.29200      7.77696         0.004883     -0.011297     -0.007683
      6.33425      1.10536      4.37977        -0.011789     -0.000907     -0.001551
      0.00904     -6.08964      4.38153        -0.003294      0.008285      0.004098
      6.33425     -6.08964      4.37977        -0.004905      0.007372      0.004464
      0.00904    -13.28464      4.38153         0.003448     -0.045700     -0.004408
      4.63306     -8.30036     10.61227        -0.007721     -0.008350      0.004011
     -1.69215    -15.49536     10.61403        -0.005221     -0.000215      0.000809
      4.63306    -15.49536     10.61227        -0.000069     -0.003923      0.001606
     -1.69215     -8.30036     10.61403         0.015792     -0.006454      0.029921
 -----------------------------------------------------------------------------------
    total drift:                                0.024284     -0.001538     -0.055509
```

## Frequencies at the wave vectors that the supercell holds, in THz

(0.500, 0.000, 0.500): 0.20i 0.99 1.13 1.13 1.49 1.72 1.75 1.96 1.96 2.30 2.32 2.37 2.44 2.82 2.83 2.89 2.93 2.99 3.13 3.23 3.32 3.35 3.42 3.71 3.80 3.82 3.90 4.04 4.12 4.24 4.58 4.95 5.08 5.18 5.26 5.59 5.66 6.00 6.47 6.50 6.57 7.08 7.10 7.13 7.46 7.77 7.82 7.96 8.10 8.47 8.58 8.93 9.03 9.10 9.86 9.97 10.67 10.84 11.25 11.69

(0.250, 0.500, −0.250): 0.86 0.89 1.13 1.44 1.48 1.60 1.72 1.96 1.97 2.27 2.48 2.48 2.59 2.62 2.68 2.78 2.85 2.98 3.09 3.13 3.23 3.50 3.56 3.62 3.72 3.75 3.97 4.16 4.27 4.30 4.53 4.54 5.10 5.11 5.43 5.58 5.74 6.07 6.09 6.37 6.55 6.71 7.17 7.25 7.44 7.79 7.86 8.12 8.20 8.57 8.61 8.73 9.03 9.22 9.90 9.99 10.66 11.02 11.18 11.38

Further known sources of error: the phonons' missing dipole–dipole term.
